# Phonons of BaCl2 in DFT: Ba12Mg7Be2As6Cl24

Calculated with VASP (r²SCAN+rVV10) and phonopy.

## The displacements

| Run | Atom | Displacement (Å) | Energy above the undisplaced cell (meV) | Restoring force over displacement (eV/Å²) | Electronic steps |
| --- | --- | --- | --- | --- | --- |
| 1 | Cl 1 | 0.0128 0.0154 0.0000 | 0.43 | 2.165 | 11 |
| 2 | Cl 1 | −0.0128 0.0000 0.0154 | 0.51 | 2.530 | 11 |
| 3 | Cl 17 | 0.0128 0.0154 0.0000 | 0.81 | 3.567 | 11 |
| 4 | Cl 17 | −0.0128 0.0000 0.0154 | 0.39 | 3.955 | 11 |
| 5 | Ba 33 | 0.0128 0.0154 0.0000 | 0.80 | 4.376 | 11 |
| 6 | Ba 33 | −0.0128 0.0000 0.0154 | 0.78 | 3.559 | 11 |
| 7 | Cl 1 | −0.0128 −0.0154 0.0000 | 0.45 | 2.224 | 11 |
| 8 | Cl 1 | 0.0128 0.0000 −0.0154 | 0.51 | 2.588 | 11 |
| 9 | Cl 17 | −0.0128 −0.0154 0.0000 | 0.63 | 3.614 | 11 |
| 10 | Cl 17 | 0.0128 0.0000 −0.0154 | 1.16 | 3.846 | 11 |
| 11 | Ba 33 | −0.0128 −0.0154 0.0000 | 0.94 | 4.338 | 11 |
| 12 | Ba 33 | 0.0128 0.0000 −0.0154 | 0.64 | 3.538 | 11 |

## The run that the report quotes

```
DAV:   5    -0.765727741309E+03    0.11616E-02   -0.13021E-02   688   0.241E-01    0.932E-02
DAV:   6    -0.765727824349E+03   -0.83040E-04   -0.12633E-03   624   0.860E-02    0.808E-02
DAV:   7    -0.765727921307E+03   -0.96957E-04   -0.95330E-05   704   0.338E-02    0.857E-02
DAV:   8    -0.765727898578E+03    0.22729E-04   -0.30926E-05   648   0.153E-02    0.390E-02
DAV:   9    -0.765727866415E+03    0.32163E-04   -0.82012E-05   648   0.155E-02    0.456E-03
DAV:  10    -0.765727868156E+03   -0.17402E-05   -0.73128E-06   472   0.644E-03    0.625E-03
DAV:  11    -0.765727868405E+03   -0.24973E-06   -0.70921E-07   344   0.561E-03
   1 F= -.76572787E+03 E0= -.76572787E+03  d E =-.104068E-14
```

```
  FREE ENERGIE OF THE ION-ELECTRON SYSTEM (eV)
  ---------------------------------------------------
  free  energy   TOTEN  =      -765.72786841 eV

  energy  without entropy=     -765.72786841  energy(sigma->0) =     -765.72786841
 POSITION                                       TOTAL-FORCE (eV/Angst)
 -----------------------------------------------------------------------------------
     -7.58887      8.23772      6.32671         0.005743      0.004851     -0.002510
     -7.58887      3.53045      6.32671        -0.000499     -0.002473      0.001554
      0.23856      8.23772      6.32671        -0.000867      0.000521     -0.000808
     -7.58887     12.94500      6.32671         0.002127     -0.001232     -0.000668
     -0.23856      5.88409      3.09461        -0.000971      0.000588      0.000007
     -8.06600     10.59136      3.09461         0.002479      0.004492     -0.000049
     -0.23856     15.29863      3.09461         0.005772      0.007015      0.001262
     -0.23856     10.59136      3.09461        -0.002934     -0.001904     -0.000062
     -3.67515      8.23772      7.80528         0.000567      0.002165     -0.002436
     -3.67515      3.53045      7.80528         0.000860     -0.001180      0.000852
    -11.50258      8.23772      7.80528         0.000607      0.000902      0.000892
     -3.67515     12.94500      7.80528         0.000189     -0.001856     -0.001555
     -4.15228      5.88409      1.61605         0.003697      0.002224     -0.001067
      3.67515     10.59136      1.61605        -0.000730      0.000006     -0.000536
     -4.15228     15.29863      1.61605        -0.001882     -0.000983      0.000368
     -4.15228     10.59136      1.61605        -0.001601     -0.001468      0.004723
     -5.03749      5.88409      5.35617        -0.007922      0.013169      0.012438
     -5.03749      1.17682      5.35617        -0.007328     -0.001065      0.020496
     -5.03749     15.29863      5.35617        -0.008246     -0.001382      0.018896
     -5.03749     10.59136      5.35617         0.001736      0.022171      0.033419
     -2.78994      8.23772      4.06516         0.024103      0.003625     -0.017555
     -2.78994      3.53045      4.06516         0.008890     -0.000013     -0.019661
     -2.78994     17.65227      4.06516         0.004520      0.001734     -0.019418
     -2.78994     12.94500      4.06516         0.003923     -0.003490     -0.019386
     -8.95121     15.29863      8.77583        -0.007554     -0.000760     -0.021703
     -8.95121     10.59136      8.77583        -0.007828     -0.000453     -0.018232
     -8.95121      5.88409      8.77583        -0.007279      0.000018     -0.018115
     -1.12378     10.59136      8.77583        -0.007267      0.000280     -0.020911
     -6.70365      8.23772      0.64550         0.010883      0.002876      0.024569
      1.12378     12.94500      0.64550         0.007382     -0.001534      0.017392
      1.12378      8.23772      0.64550         0.006484      0.001018      0.020193
      1.12378      3.53045      0.64550         0.007902     -0.000762      0.021320
     -5.86675      8.25310      3.58543        -0.047553     -0.069628     -0.014700
     -5.87954      3.53045      3.58543         0.002671      0.011050      0.000217
      1.94790      8.23772      3.58543         0.008233      0.000494      0.000229
     -5.87954     12.94500      3.58543         0.003209      0.010619     -0.001414
     -1.94790      5.88409      5.83590        -0.007984     -0.004081      0.002538
     -9.77533     10.59136      5.83590        -0.006150     -0.002927     -0.000554
     -1.94790     15.29863      5.83590         0.001290      0.003326     -0.006018
     -1.94790     10.59136      5.83590         0.002209      0.004346      0.004363
     -1.96582      8.23772      1.12524         0.011237     -0.004248     -0.007489
     -1.96582      3.53045      1.12524         0.003899      0.001033      0.000152
      5.86161      8.23772      1.12524         0.011238     -0.004150      0.005857
     -1.96582     12.94500      1.12524         0.010966      0.006889      0.001252
     -5.86161      5.88409      8.29609        -0.005751      0.000727     -0.004498
    -13.68904     10.59136      8.29609        -0.007883     -0.001077     -0.003584
     -5.86161     15.29863      8.29609        -0.006231      0.001161      0.003829
     -5.86161     10.59136      8.29609        -0.008356     -0.000634      0.006116
 -----------------------------------------------------------------------------------
    total drift:                               -0.000054     -0.000209      0.000333
```

## Frequencies at the wave vectors that the supercell holds, in THz

(0.250, 0.500, 0.500): 1.43 1.43 1.51 1.51 1.75 1.75 1.82 1.82 2.73 2.73 2.76 2.76 3.35 3.35 3.37 3.37 3.53 3.53 3.73 3.73 3.97 3.97 4.19 4.19 4.83 4.83 5.14 5.14 5.46 5.46 5.87 5.87 6.14 6.14 6.22 6.22

(0.500, 0.000, 0.000): 1.56 1.56 1.78 1.78 2.02 2.02 2.08 2.08 2.80 2.80 2.80 2.80 3.31 3.31 3.48 3.48 3.54 3.54 3.75 3.75 3.87 3.87 4.12 4.12 4.74 4.74 4.92 4.92 5.63 5.63 5.89 5.89 5.95 5.95 6.02 6.02

Further known sources of error: the phonons' missing dipole–dipole term.
